# A search for the whole electrode reaction for F1-1: V2Fe5Te2S8

Its self-consistent runs, the preliminary ones and those for corrections included. Energies and band edges depend on the cutoff and k-points, and different programs and functionals share no zero
| Program | Functional | Cutoff (eV) | Cell | Å³/atom | k-points | Energy (eV) | Pressure (GPa) | Largest force (eV/Å) |
| --- | --- | --- | --- | --- | --- | --- | --- | --- |
| VASP | r2scan+rvv10 (spin) | 500 | Fe6S8 | 16.269 | 4 | −158.91670 |  | 0.9313 |
| VASP | r2scan+rvv10 (spin) | 600 | Fe6S8 | 15.592 | 8 | −159.92249 | −0.213 | 0.0031 |
| VASP | r2scan+rvv10 | 500 | Fe6S8 | 15.592 | 10 | −156.68921 |  | 0.6202 |
| VASP | r2scan+rvv10 (spin) | 500 | Fe6S8 | 15.592 | 10 | −159.51996 |  | 0.0082 |
| VASP | r2scan+rvv10 (spin) | 500 | Fe6S8 | 15.592 | 10 | −160.17467 |  | 1.4764 |
| VASP | r2scan+rvv10 (spin) | 500 | Fe6S8 | 15.592 | 18 | −159.67316 |  | 0.8451 |
| VASP | r2scan+rvv10 (spin) | 500 | Fe6S8 | 17.793 | 10 | −158.78542 |  | 0.7354 |
| VASP | r2scan+rvv10 (spin) | 500 | Fe6S8 | 17.793 | 18 | −160.02282 |  | 1.1803 |
| VASP | r2scan+rvv10 (spin) | 500 | Fe6S8 | 17.793 | 10 | −160.78484 |  | 1.4932 |
| VASP | r2scan+rvv10 (spin) | 600 | Fe6S8 | 17.087 | 8 | −161.89169 | −0.050 | 0.0349 |
| VASP | r2scan+rvv10 (spin) | 600 | Fe6S8 | 17.512 | 6 | −161.05106 | −0.081 | 0.0157 |
| VASP | r2scan+rvv10 (spin) | 600 | Fe6S8 | 17.087 | 16 | −161.87799 | −0.087 | 0.0466 |
| VASP | r2scan+rvv10 (spin) | 500 | Fe6S8 | 17.087 | 10 | −158.84342 |  | 0.7031 |
| VASP | r2scan+rvv10 (spin) | 500 | Fe6S8 | 17.087 | 18 | −160.27618 |  | 0.5996 |
| VASP | r2scan+rvv10 (spin) | 500 | Fe6S8 | 17.087 | 10 | −161.47447 |  | 0.0453 |
| VASP | r2scan+rvv10 (spin) | 500 | Fe2S2 | 16.540 | 15 | −47.19116 |  | 0.0726 |
| VASP | r2scan+rvv10 | 600 | Fe2S2 | 15.735 | 20 | −47.35589 | −0.056 | 0.0219 |
| VASP | r2scan+rvv10 (spin) | 500 | Fe2S2 | 15.735 | 50 | −47.21983 |  | 0.0350 |
| VASP | r2scan+rvv10 | 500 | Fe2S2 | 15.735 | 50 | −47.21983 |  | 0.0337 |
| VASP | r2scan+rvv10 (spin) | 500 | Fe2S2 | 15.735 | 50 | −47.40445 |  | 1.5891 |
| VASP | r2scan+rvv10 (spin) | 500 | Fe4S4 | 15.735 | 30 | −94.43985 |  | 0.0347 |
| VASP | r2scan+rvv10 (spin) | 500 | Fe4S4 | 15.735 | 40 | −95.10844 |  | 1.6238 |
| VASP | r2scan+rvv10 | 500 | Fe2S2 | 15.735 | 54 | −47.21665 |  | 0.0380 |
| VASP | r2scan+rvv10 (spin) | 500 | Fe4S4 | 15.735 | 30 | −94.81575 |  | 1.5783 |
| VASP | r2scan+rvv10 (spin) | 500 | Fe4S4 | 15.735 | 45 | −95.12417 |  | 1.6124 |
| VASP | r2scan+rvv10 (spin) | 500 | Fe8S8 | 15.735 | 27 | −190.23337 |  | 1.6284 |
| VASP | r2scan+rvv10 (spin) | 500 | Fe4S4 | 15.735 | 78 | −94.49008 |  | 1.6600 |
| VASP | r2scan+rvv10 | 500 | Fe2S2 | 15.735 | 63 | −47.21607 |  | 0.0411 |
| VASP | r2scan+rvv10 (spin) | 500 | Fe4S4 | 15.735 | 82 | −94.48104 |  | 1.6890 |
| VASP | r2scan+rvv10 | 500 | Fe2S2 | 15.735 | 65 | −47.21327 |  | 0.0480 |
| VASP | r2scan+rvv10 (spin) | 500 | Fe2S2 | 17.956 | 48 | −47.05715 |  | 1.8665 |
| VASP | r2scan+rvv10 (spin) | 500 | Fe2S2 | 17.956 | 48 | −47.71382 |  | 0.4787 |
| VASP | r2scan+rvv10 (spin) | 500 | Fe4S4 | 17.956 | 30 | −94.11042 |  | 1.8939 |
| VASP | r2scan+rvv10 (spin) | 500 | Fe2S2 | 17.956 | 50 | −47.05807 |  | 1.8288 |
| VASP | r2scan+rvv10 (spin) | 600 | Fe4S4 | 18.279 | 18 | −96.54855 | 0.004 | 0.0096 |
| VASP | r2scan+rvv10 (spin) | 600 | Fe4S4 | 18.279 | 11 | −96.54821 | 0.003 | 0.0034 |
| VASP | r2scan+rvv10 (spin) | 600 | Fe8S8 | 18.603 | 12 | −193.07725 | −0.002 | 0.0049 |
| VASP | r2scan+rvv10 (spin) | 600 | Fe8S8 | 18.410 | 8 | −193.07425 | −0.035 | 0.0027 |
| VASP | r2scan+rvv10 (spin) | 600 | Fe4S4 | 19.238 | 12 | −95.10505 | 0.019 | 0.0152 |
| VASP | r2scan+rvv10 (spin) | 600 | Fe2S2 | 19.301 | 18 | −47.54560 | −0.026 | 0.0068 |
| VASP | r2scan+rvv10 (spin) | 600 | Fe4S4 | 18.279 | 33 | −96.54934 | 0.181 | 0.0046 |
| VASP | r2scan+rvv10 (spin) | 600 | Fe8S8 | 18.410 | 21 | −193.08060 | 0.380 | 0.0046 |
| VASP | r2scan+rvv10 (spin) | 600 | Fe2S2 | 19.301 | 144 | −47.54356 | 0.067 | 0.0083 |
| VASP | r2scan+rvv10 (spin) | 500 | Fe2S2 | 16.540 | 50 | −47.19962 |  | 0.1126 |
| VASP | r2scan+rvv10 (spin) | 500 | Fe2S2 | 16.540 | 50 | −47.38967 |  | 1.6910 |
| VASP | r2scan+rvv10 (spin) | 500 | Fe4S4 | 16.540 | 30 | −94.40617 |  | 0.1336 |
| VASP | r2scan+rvv10 (spin) | 500 | Fe2S2 | 16.540 | 50 | −47.20304 |  | 0.1330 |
| VASP | r2scan+rvv10 (spin) | 500 | Fe2S2 | 18.292 | 48 | −47.27648 |  | 1.1820 |
| VASP | r2scan+rvv10 (spin) | 500 | Fe2S2 | 18.292 | 48 | −47.50644 |  | 0.3012 |
| VASP | r2scan+rvv10 (spin) | 500 | Fe4S4 | 18.292 | 30 | −94.54496 |  | 1.2073 |
| VASP | r2scan+rvv10 (spin) | 500 | Fe2S2 | 18.292 | 50 | −47.27543 |  | 1.1453 |
| VASP | r2scan+rvv10 (spin) | 500 | Fe4S4 | 18.292 | 40 | −96.24207 |  | 0.0171 |
| VASP | r2scan+rvv10 (spin) | 500 | Fe2S2 | 18.292 | 54 | −47.27430 |  | 1.1670 |
| VASP | r2scan+rvv10 (spin) | 500 | Fe4S4 | 18.292 | 48 | −96.22469 |  | 0.0304 |
| VASP | r2scan+rvv10 (spin) | 500 | V3S4 | 15.619 | 18 | −87.43169 |  | 0.1229 |
| VASP | r2scan+rvv10 (spin) | 600 | V3S4 | 15.398 | 28 | −87.49429 | 0.214 | 0.0212 |
| VASP | r2scan+rvv10 | 500 | V3S4 | 15.398 | 72 | −86.66699 |  | 0.4260 |
| VASP | r2scan+rvv10 (spin) | 500 | V3S4 | 15.398 | 72 | −87.43700 |  | 0.0322 |
| VASP | r2scan+rvv10 (spin) | 500 | V3S4 | 15.398 | 72 | −87.43701 |  | 0.0338 |
| VASP | r2scan+rvv10 (spin) | 500 | V3S4 | 15.398 | 72 | −87.57552 |  | 1.1070 |
| VASP | r2scan+rvv10 (spin) | 500 | V6S8 | 15.398 | 76 | −174.94963 |  | 1.0558 |
| VASP | r2scan+rvv10 (spin) | 500 | V3S4 | 15.398 | 86 | −87.43517 |  | 0.0458 |
| VASP | r2scan+rvv10 (spin) | 500 | V6S8 | 15.398 | 39 | −175.02250 |  | 0.9478 |
| VASP | r2scan+rvv10 (spin) | 500 | V3S4 | 15.398 | 69 | −87.43676 |  | 0.0250 |
| VASP | r2scan+rvv10 (spin) | 500 | V6S8 | 15.398 | 39 | −175.12804 |  | 0.9928 |
| VASP | r2scan+rvv10 (spin) | 500 | V6S8 | 15.398 | 39 | −175.00931 |  | 0.9322 |
| VASP | r2scan+rvv10 (spin) | 500 | V3S4 | 15.398 | 72 | −87.43658 |  | 0.0267 |
| VASP | r2scan+rvv10 (spin) | 500 | V6S8 | 15.398 | 39 | −175.19979 |  | 1.0973 |
| VASP | r2scan+rvv10 (spin) | 600 | V6S8 | 16.236 | 17 | −175.80263 | −0.069 | 0.0398 |
| VASP | r2scan+rvv10 (spin) | 600 | V3S4 | 16.229 | 28 | −87.86032 | 0.015 | 0.0074 |
| VASP | r2scan+rvv10 (spin) | 600 | V6S8 | 16.236 | 64 | −175.79962 | 0.059 | 0.0532 |
| VASP | r2scan+rvv10 (spin) | 600 | V3S4 | 16.229 | 128 | −87.85828 | 0.017 | 0.0144 |
| VASP | r2scan+rvv10 (spin) | 500 | V3S4 | 16.236 | 72 | −87.49651 |  | 0.4027 |
| VASP | r2scan+rvv10 (spin) | 500 | V3S4 | 16.236 | 72 | −87.65059 |  | 0.2638 |
| VASP | r2scan+rvv10 (spin) | 500 | V6S8 | 16.236 | 61 | −175.90091 |  | 0.1601 |
| VASP | r2scan+rvv10 (spin) | 500 | V3S4 | 16.236 | 72 | −87.49583 |  | 0.4192 |
| VASP | r2scan+rvv10 (spin) | 500 | V6S8 | 16.236 | 39 | −175.70222 |  | 0.0556 |
| VASP | r2scan+rvv10 (spin) | 500 | V3S4 | 16.236 | 72 | −87.49751 |  | 0.4132 |
| VASP | r2scan+rvv10 (spin) | 500 | V6S8 | 16.236 | 61 | −175.67522 |  | 0.2681 |
| VASP | r2scan+rvv10 (spin) | 500 | V6S8 | 16.236 | 39 | −175.46253 |  | 0.2250 |
| VASP | r2scan+rvv10 (spin) | 500 | V3S4 | 16.236 | 69 | −87.45611 |  | 0.1293 |
| VASP | r2scan+rvv10 (spin) | 600 | V6S8 | 16.410 | 26 | −176.06628 | −0.019 | 0.0154 |
| VASP | r2scan+rvv10 (spin) | 600 | V6S8 | 16.410 | 61 | −176.06334 | 0.084 | 0.0100 |
| VASP | r2scan+rvv10 (spin) | 600 | V6S8 | 16.410 | 112 | −176.06371 | 0.087 | 0.0105 |
| VASP | r2scan+rvv10 (spin) | 500 | V1Fe3 | 12.032 | 22 | −61.79769 |  | 0.0366 |
| VASP | r2scan+rvv10 (spin) | 600 | V1Fe3 | 11.851 | 34 | −62.00881 | 0.101 | 0.0006 |
| VASP | r2scan+rvv10 | 500 | V1Fe3 | 11.851 | 93 | −58.68455 |  | 1.0973 |
| VASP | r2scan+rvv10 (spin) | 500 | V1Fe3 | 11.851 | 93 | −61.80634 |  | 0.0215 |
| VASP | r2scan+rvv10 (spin) | 500 | V1Fe3 | 11.851 | 93 | −60.55369 |  | 0.2965 |
| VASP | r2scan+rvv10 (spin) | 500 | V1Fe3 | 11.851 | 93 | −60.55370 |  | 0.2979 |
| VASP | r2scan+rvv10 (spin) | 500 | V2Fe6 | 11.851 | 63 | −121.14626 |  | 0.3356 |
| VASP | r2scan+rvv10 (spin) | 500 | V2Fe6 | 11.851 | 63 | −120.14628 |  | 0.4768 |
| VASP | r2scan+rvv10 (spin) | 500 | V2Fe6 | 11.851 | 72 | −121.25527 |  | 0.4350 |
| VASP | r2scan+rvv10 (spin) | 500 | V2Fe6 | 11.851 | 63 | −120.14627 |  | 0.4768 |
| VASP | r2scan+rvv10 (spin) | 500 | V2Fe6 | 11.851 | 132 | −120.94621 |  | 0.1325 |
| VASP | r2scan+rvv10 (spin) | 500 | V1Fe3 | 11.851 | 100 | −61.80449 |  | 0.0122 |
| VASP | r2scan+rvv10 (spin) | 600 | V1Fe3 | 11.851 | 408 | −62.00693 | 0.234 | 0.0064 |
| VASP | r2scan+rvv10 (spin) | 500 | V1Fe2 | 12.318 | 20 | −46.52661 |  | 0.2048 |
| VASP | r2scan+rvv10 (spin) | 600 | V1Fe2 | 12.119 | 27 | −46.67583 | −0.196 | 0.0028 |
| VASP | r2scan+rvv10 | 500 | V1Fe2 | 12.119 | 87 | −44.64288 |  | 1.5561 |
| VASP | r2scan+rvv10 (spin) | 500 | V1Fe2 | 12.119 | 87 | −46.53947 |  | 0.0103 |
| VASP | r2scan+rvv10 (spin) | 500 | V1Fe2 | 12.119 | 87 | −46.53947 |  | 0.0066 |
| VASP | r2scan+rvv10 (spin) | 500 | V1Fe2 | 12.119 | 87 | −46.53947 |  | 0.0086 |
| VASP | r2scan+rvv10 (spin) | 500 | V2Fe4 | 12.119 | 84 | −91.25215 |  | 0.1996 |
| VASP | r2scan+rvv10 (spin) | 500 | V2Fe4 | 12.119 | 57 | −90.96947 |  | 0.3509 |
| VASP | r2scan+rvv10 (spin) | 500 | V2Fe4 | 12.119 | 57 | −92.40887 |  | 0.2333 |
| VASP | r2scan+rvv10 (spin) | 500 | V2Fe4 | 12.119 | 116 | −91.41131 |  | 0.4154 |
| VASP | r2scan+rvv10 (spin) | 500 | V2Fe4 | 12.119 | 116 | −91.41130 |  | 0.4111 |
| VASP | r2scan+rvv10 (spin) | 600 | V1Fe2 | 12.119 | 264 | −46.67873 | −0.044 | 0.0183 |
| VASP | r2scan+rvv10 (spin) | 500 | Li2S1 | 15.193 | 10 | −20.48585 |  | 0.0000 |
| VASP | r2scan+rvv10 | 600 | Li2S1 | 15.218 | 8 | −20.48852 | 0.004 | 0.0000 |
| VASP | r2scan+rvv10 | 600 | Li2S1 | 15.218 | 22 | −20.49586 | −0.152 | 0.0000 |
| VASP | r2scan+rvv10 (spin) | 500 | Li2Te1 | 23.031 | 8 | −36.88849 |  | 0.0000 |
| VASP | r2scan+rvv10 | 600 | Li2Te1 | 22.937 | 8 | −36.89956 | 0.004 | 0.0000 |
| VASP | r2scan+rvv10 | 600 | Li2Te1 | 22.937 | 20 | −36.91311 | −0.192 | 0.0000 |
